# Phonons of Se in DFT: Ca2Hf3Se8S24

Calculated with VASP (r²SCAN+rVV10) and phonopy.

## The displacements

| Run | Atom | Displacement (Å) | Energy above the undisplaced cell (meV) | Restoring force over displacement (eV/Å²) | Electronic steps |
| --- | --- | --- | --- | --- | --- |
| 1 | Se 1 | 0.0000 0.0000 −0.0200 | 1.59 | 7.941 | 8 |
| 2 | Se 1 | −0.0189 −0.0065 0.0000 | 1.74 | 7.596 | 8 |
| 3 | Se 1 | −0.0151 0.0131 0.0000 | 1.42 | 6.160 | 8 |
| 4 | Se 1 | 0.0000 0.0000 0.0200 | 1.59 | 7.941 | 8 |
| 5 | Se 1 | 0.0189 0.0065 0.0000 | 1.24 | 7.321 | 8 |
| 6 | Se 1 | 0.0151 −0.0131 0.0000 | 1.01 | 6.022 | 8 |

## The run that the report quotes

```
DAV:   2    -0.594941054701E+03   -0.19182E-01   -0.16253E-01  3192   0.845E-01    0.781E-01
DAV:   3    -0.594942519218E+03   -0.14645E-02   -0.36477E-02  3216   0.491E-01    0.126E-01
DAV:   4    -0.594941971525E+03    0.54769E-03   -0.63732E-03  3072   0.173E-01    0.700E-02
DAV:   5    -0.594942050840E+03   -0.79315E-04   -0.50055E-04  3488   0.499E-02    0.177E-02
DAV:   6    -0.594942053465E+03   -0.26250E-05   -0.34570E-05  3144   0.131E-02    0.991E-03
DAV:   7    -0.594942045653E+03    0.78122E-05   -0.69313E-06  2880   0.623E-03    0.140E-03
DAV:   8    -0.594942045918E+03   -0.26478E-06   -0.79506E-07  1744   0.214E-03
   1 F= -.59494205E+03 E0= -.59494205E+03  d E =-.155727E-11
```

```
  FREE ENERGIE OF THE ION-ELECTRON SYSTEM (eV)
  ---------------------------------------------------
  free  energy   TOTEN  =      -594.94204592 eV

  energy  without entropy=     -594.94204592  energy(sigma->0) =     -594.94204592
 POSITION                                       TOTAL-FORCE (eV/Angst)
 -----------------------------------------------------------------------------------
    -18.38946      3.72771     -9.25134         0.017201     -0.028969      0.158818
    -14.08506      3.72771     -9.23134         0.012846     -0.001689      0.001751
     -9.78067      3.72771     -9.23134         0.013282      0.001085      0.000688
     -5.47627      3.72771     -9.23134         0.013735     -0.000561      0.001117
    -11.93286      0.00000     -9.23134         0.012775      0.000821      0.001110
     -7.62847      0.00000     -9.23134         0.012341     -0.000423      0.000702
     -3.32408      0.00000     -9.23134         0.013134     -0.001374      0.001739
    -18.38946      3.72771     -4.19606         0.012922     -0.001077      0.007731
    -14.08506      3.72771     -4.19606         0.013074     -0.000363     -0.000242
     -9.78067      3.72771     -4.19606         0.013554     -0.001520     -0.000484
     -5.47627      3.72771     -4.19606         0.013126     -0.000706     -0.000215
    -11.93286      0.00000     -4.19606         0.012733     -0.001569     -0.000195
     -7.62847      0.00000     -4.19606         0.012579     -0.000788     -0.000463
     -3.32408      0.00000     -4.19606         0.013016     -0.001546     -0.000261
    -11.25114     -2.87874     -5.87449         0.001257     -0.002269     -0.026586
    -15.55554      4.57669     -5.87449        -0.006451      0.011248     -0.000825
    -11.25114      4.57669     -5.87449        -0.003459      0.013361     -0.001022
     -6.94675      4.57669     -5.87449        -0.006908      0.012525     -0.000777
    -13.40334      0.84898     -5.87449        -0.005952      0.011925     -0.000299
     -9.09895      0.84898     -5.87449        -0.005687      0.008674     -0.000835
     -4.79455      0.84898     -5.87449        -0.006345      0.011605     -0.000026
    -11.25114     -2.87874     -0.83921        -0.044141      0.042246     -0.049680
    -15.55554      4.57669     -0.83921        -0.001599      0.013329     -0.003880
    -11.25114      4.57669     -0.83921        -0.004861      0.011841      0.000212
     -6.94675      4.57669     -0.83921        -0.005027      0.008825     -0.004098
    -13.40334      0.84898     -0.83921        -0.005905      0.011464     -0.000324
     -9.09895      0.84898     -0.83921        -0.005802      0.011606      0.000581
     -4.79455      0.84898     -0.83921        -0.007415      0.012332     -0.000392
     -9.09895     -0.84898     -7.55292        -0.007920     -0.013371     -0.003822
     -4.79455     -0.84898     -7.55292        -0.006246     -0.010448     -0.000218
     -9.09895      6.60645     -7.55292         0.027184      0.016948     -0.045411
    -15.55554      2.87874     -7.55292        -0.011165     -0.009585     -0.004042
    -11.25114      2.87874     -7.55292        -0.007721     -0.011064     -0.000332
     -6.94675      2.87874     -7.55292        -0.006877     -0.010663      0.000166
    -13.40334     -0.84898     -7.55292        -0.007186     -0.010726      0.000585
     -9.09895     -0.84898     -2.51764        -0.006079     -0.010005     -0.000798
     -4.79455     -0.84898     -2.51764        -0.007137     -0.011118     -0.000220
     -9.09895      6.60645     -2.51764        -0.014732     -0.025038     -0.027120
    -15.55554      2.87874     -2.51764        -0.006223     -0.011954     -0.000750
    -11.25114      2.87874     -2.51764        -0.007155     -0.010691      0.000038
     -6.94675      2.87874     -2.51764        -0.007324     -0.013152     -0.001073
    -13.40334     -0.84898     -2.51764        -0.009442     -0.009166     -0.000849
 -----------------------------------------------------------------------------------
    total drift:                               -0.000005      0.000000     -0.000068
```

## Frequencies at the wave vectors that the supercell holds, in THz

(0.143, −0.429, 0.000): 0.96 1.51 1.65 2.45 4.00 4.15 6.43 6.56 7.48

(−0.429, 0.286, 0.500): 1.21 1.81 2.16 2.67 3.78 3.89 5.78 6.84 7.12

(0.000, 0.000, 0.500): 1.94 1.95 1.95 2.73 3.92 3.92 5.89 6.95 6.95
